# An interface by DFT for S1: TiRe6Si2O18

Its self-consistent runs, the preliminary ones and those for corrections included. Energies and band edges depend on the cutoff and k-points, and different programs and functionals share no zero. A gap that is reported also takes in k-points off these meshes
| Program | Functional | Cutoff (eV) | Cell | Å³/atom | k-points | Energy (eV) | Band edges on its mesh (eV) | Pressure (GPa) | Largest force (eV/Å) |
| --- | --- | --- | --- | --- | --- | --- | --- | --- | --- |
| Our DFT code | r2scan | 500 | Ti1Re6Si2O18 | 9.521 | 9 | −79310.95365 | 14.2025 14.6219 | 1.288 | 0.0601 |
| Our DFT code | r2scan | 500 | Ti1Re6Si2O18 | 9.564 | 18 | −79310.95882 | 14.2746 14.4635 | 0.000 | 0.0020 |
| Our DFT code | r2scan | 500 | Ti1Re6Si2O18 | 9.564 | 35 | −79310.95908 | 14.2745 14.4639 | −0.001 | 0.0034 |
| Our DFT code | r2scan | 500 | Ti1Re6Si2O18 | 9.564 | 25 | −79310.95907 | 14.2554 14.4773 | −0.001 | 0.0034 |
| Our DFT code | r2scan | 500 | Al4O6 | 8.496 | 17 | −5590.62027 | 7.3451 14.4793 | 0.036 | 0.0379 |
| Our DFT code | r2scan | 500 | Al4O6 | 8.497 | 17 | −5590.62050 | 7.3448 14.4796 | −0.012 | 0.0003 |
| Our DFT code | r2scan | 500 | Al4O6 | 8.497 | 55 | −5590.62052 | 7.3448 14.4796 | −0.011 | 0.0004 |
| Our DFT code | r2scan | 500 | Al12O18 | 17.283 | 4 | −16767.25252 | 0.1884 5.6657 | 2.206 | 0.0153 |
| Our DFT code | r2scan | 500 | Al12O18 | 17.283 | 5 | −16767.25277 | 0.1884 5.6687 | 2.206 | 0.0153 |
| Our DFT code | r2scan | 500 | Al4O6 | 8.497 | 48 | −5590.62052 | 7.3448 14.4796 | −0.012 | 0.0003 |
| Our DFT code | r2scan | 500 | Ti2O36Re12Si4 | 19.642 | 6 | −158610.14338 | 5.3221 5.3716 | 0.717 | 0.0163 |
| Our DFT code | r2scan | 500 | Ti2O36Re12Si4 | 19.642 | 15 | −158610.14443 | 5.2701 5.3312 | 0.697 | 0.0079 |
| Our DFT code | r2scan | 500 | Ti2O36Re12Si4 | 19.642 | 28 | −158610.14412 | 5.2784 5.3306 | 0.697 | 0.0081 |
| Our DFT code | r2scan | 500 | Ti2Re12Si4O36 | 9.564 | 124 | −158621.91804 | 14.2672 14.4712 | −0.001 | 0.0123 |
| Our DFT code | r2scan | 500 | Ti2O36Re12Si4 | 20.815 | 15 | −158609.35517 | 4.7223 4.8516 | −3.131 | 0.0091 |
| Our DFT code | r2scan | 500 | Al24O72Ti2Re12Si4 | 13.866 | 14 | −192150.61171 | 6.4457 6.5821 | −1.634 | 0.2750 |
| Our DFT code | r2scan | 500 | Al24O72Ti2Re12Si4 | 13.866 | 32 | −192150.61268 | 6.4461 6.5834 | −1.634 | 0.2751 |
| Our DFT code | r2scan | 500 | Al24O36 | 26.345 | 32 | −33534.50548 | −2.1589 3.3200 | 1.447 | 0.0152 |
| Our DFT code | r2scan | 500 | Ti2O36Re12Si4 | 29.272 | 24 | −158609.35495 | 2.4256 2.5514 | −2.226 | 0.0093 |
